# Inelastic neutron scattering: Mg5Sb4S2O9, polymorph F1

The nominal charges in Mg5Sb4S2O9 are Mg +2, Sb +3, S -2 and O -2.

Inelastic neutron scattering of polymorph F1: peaks of a powder's coherent one-phonon spectrum at 20 K, from the learned potential's phonons, averaged over Q from 2 to 10 1/Å
Polymorph F1's values are those of ordering F1-1 (P1, 20 atoms) alone. It stands for 100% of the weight at 300 K, which is its own and that of any other orderings that weren't calculated and are assigned to it. It is periodic, so disorder among the sites isn't included.
A peak is a bin, 1.26 meV wide, that stands over three combined standard errors above the dip between it and any higher one. The search starts after the first bin that lies wholly above 0.1 THz, and at most the ten highest are listed.
| Energy (meV) | THz | S (fm² per meV and atom) | Standard error of S over ten batches of directions |
| --- | --- | --- | --- |
| 3.1 | 0.76 | 0.0842 | ±0.0045 |
| 9.4 | 2.28 | 0.0691 | ±0.0013 |
| 13.2 | 3.19 | 0.0615 | ±0.0009 |
| 17.0 | 4.11 | 0.0485 | ±0.0007 |
| 24.5 | 5.93 | 0.0450 | ±0.0009 |
| 29.6 | 7.15 | 0.0452 | ±0.0016 |
| 32.1 | 7.76 | 0.0531 | ±0.0007 |
| 40.9 | 9.89 | 0.0441 | ±0.0006 |
| 44.7 | 10.80 | 0.0444 | ±0.0006 |
| 56.0 | 13.54 | 0.0427 | ±0.0008 |

Limits and warnings
The bars cover the sampling alone. Incoherent scattering, absorption, scattering by several phonons and the modes' widths are left out, as is which Q and E an instrument can reach.
With the force constants interpolated between the supercell's own wave vectors, F1 has imaginary modes down to 0.27i THz, which are left out of any sum that meets them. At q = (0, 1/8, 0) in the conventional cell's reciprocal axes, interpolation gives 0.27i THz, and a supercell that holds that wave vector gives 0.26 THz. So that mode is an artefact of the interpolation.
No separate long-range electric term is added to the phonons, so the splitting of longitudinal from transverse optical modes is missing at Γ and rough near it.

Wall time and hardware
The phonons, the pair distributions and the neutron spectra together, in the learned potential, for F1 (20 atoms in the cell): 20 s on one H100 and 20 CPU cores, both shared with up to five other calculations.
